# A search for hops corrected by DFT for S17: YMnCNO3

Its self-consistent runs
| Program | Functional | Cutoff (eV) | Cell | Å³/atom | k-points | Energy (eV) | Pressure (GPa) | Largest force (eV/Å) |
| --- | --- | --- | --- | --- | --- | --- | --- | --- |
| VASP | r2scan+rvv10 (spin, charge -3) | 600 | Y15Mn16C16O48N16 | 12.243 | 1 | −1344.16153 | 3.100 | 2.0259 |
| VASP | r2scan+rvv10 (spin, charge -3) | 600 | Y15Mn16C16O48N16 | 12.243 | 1 | −1345.59049 | 3.659 | 1.2858 |
| VASP | r2scan+rvv10 (spin, charge -3) | 600 | Y15Mn16C16O48N16 | 12.243 | 1 | −1345.80462 | 4.064 | 1.2480 |
| VASP | r2scan+rvv10 (spin, charge -3) | 600 | Y15Mn16C16O48N16 | 12.243 | 1 | −1345.83626 | 4.233 | 0.8977 |
| VASP | r2scan+rvv10 (spin, charge -3) | 600 | Y15Mn16C16O48N16 | 12.243 | 1 | −1345.95861 | 3.961 | 0.4293 |
| VASP | r2scan+rvv10 (spin, charge -3) | 600 | Y15Mn16C16O48N16 | 12.243 | 1 | −1345.99472 | 3.959 | 0.1566 |
| VASP | r2scan+rvv10 (spin, charge -3) | 600 | Y15Mn16C16O48N16 | 12.243 | 1 | −1343.20992 | 3.574 | 1.7514 |
| VASP | r2scan+rvv10 (spin, charge -3) | 600 | Y15Mn16C16O48N16 | 12.243 | 1 | −1343.40572 | 3.858 | 2.7082 |
| VASP | r2scan+rvv10 (spin, charge -3) | 600 | Y15Mn16C16O48N16 | 12.243 | 1 | −1344.52479 | 4.276 | 1.3973 |
| VASP | r2scan+rvv10 (spin, charge -3) | 600 | Y15Mn16C16O48N16 | 12.243 | 1 | −1344.57531 | 4.842 | 1.5913 |
| VASP | r2scan+rvv10 (spin, charge -3) | 600 | Y15Mn16C16O48N16 | 12.243 | 1 | −1344.92061 | 4.561 | 0.3369 |
| VASP | r2scan+rvv10 (spin, charge -3) | 600 | Y15Mn16C16O48N16 | 12.243 | 1 | −1344.97598 | 4.567 | 0.2462 |
| VASP | r2scan+rvv10 (spin, charge -3) | 600 | Y15Mn16C16O48N16 | 12.243 | 1 | −1345.01271 | 4.599 | 0.1923 |
| VASP | r2scan+rvv10 (spin, charge -3) | 600 | Y15Mn16C16O48N16 | 12.243 | 1 | −1345.03844 | 4.713 | 0.2301 |
| VASP | r2scan+rvv10 (spin, charge -3) | 600 | Y15Mn16C16O48N16 | 12.243 | 1 | −1345.03544 | 4.696 | 0.2970 |
| VASP | r2scan+rvv10 (spin, charge -3) | 600 | Y15Mn16C16O48N16 | 12.243 | 1 | −1345.06598 | 4.691 | 0.1659 |
| VASP | r2scan+rvv10 (spin, charge -3) | 600 | Y15Mn16C16O48N16 | 12.243 | 1 | −1345.03271 | 4.847 | 0.6207 |
